# A search for the first reaction for S2: Ce3Sc5Al8O24

Its self-consistent runs, the preliminary ones and those for corrections included. Energies and band edges depend on the program, functional, cutoff and k-points. VASP's pressures are less well converged than its energies
| Program | Functional | Cutoff (eV) | Cell | Å³/atom | k-points | Energy (eV) | Pressure (GPa) | Largest force (eV/Å) |
| --- | --- | --- | --- | --- | --- | --- | --- | --- |
| VASP | r2scan+rvv10 (spin) | 500 | Al4O6 | 8.514 | 13 | −95.09788 |  | 0.0292 |
| VASP | r2scan+rvv10 | 600 | Al4O6 | 8.441 | 10 | −95.10422 | 0.030 | 0.0027 |
| VASP | r2scan+rvv10 | 600 | Al4O6 | 8.441 | 32 | −95.10554 | 0.064 | 0.0028 |
| VASP | r2scan+rvv10 (spin) | 500 | Sc6Al2O12 | 11.014 | 6 | −239.67618 |  | 0.1189 |
| VASP | r2scan+rvv10 | 600 | Sc6Al2O12 | 10.898 | 6 | −239.73476 | 0.063 | 0.0098 |
| VASP | r2scan+rvv10 | 600 | Sc6Al2O12 | 10.898 | 20 | −239.73561 | 0.031 | 0.0108 |
| VASP | r2scan+rvv10 | 600 | C1O2 | 650.000 | 1 | −25.19194 | −0.000 | 0.0065 |
| VASP | r2scan+rvv10 | 600 | C1O2 | 650.000 | 1 | −25.19194 | −0.000 | 0.0066 |
| VASP | r2scan+rvv10 (spin) | 500 | C4O8 | 17.268 | 4 | −101.83379 |  | 0.3835 |
| VASP | r2scan+rvv10 | 600 | C4O8 | 13.412 | 4 | −102.13508 | −0.073 | 0.0234 |
| VASP | r2scan+rvv10 | 600 | C4O8 | 13.446 | 4 | −102.13466 | −0.009 | 0.0006 |
| VASP | r2scan+rvv10 | 600 | C4O8 | 13.446 | 15 | −102.13500 | −0.185 | 0.0004 |
| VASP | r2scan+rvv10 (spin) | 500 | C4O8 | 14.733 | 6 | −102.00402 |  | 0.3249 |
| VASP | r2scan+rvv10 | 600 | C4O8 | 13.441 | 4 | −102.13432 | −0.039 | 0.0099 |
| VASP | r2scan+rvv10 | 600 | C4O8 | 13.441 | 15 | −102.13514 | −0.208 | 0.0097 |
| VASP | r2scan+rvv10 (spin) | 500 | C2O4 | 14.759 | 18 | −50.96311 |  | 0.3321 |
| VASP | r2scan+rvv10 | 600 | C2O4 | 13.429 | 15 | −51.01568 | −0.078 | 0.0307 |
| VASP | r2scan+rvv10 | 600 | C2O4 | 13.429 | 60 | −51.01582 | −0.233 | 0.0301 |
| VASP | r2scan+rvv10 (spin) | 500 | Ce1O2 | 13.376 | 10 | −53.44395 |  | 0.0000 |
| VASP | r2scan+rvv10 | 600 | Ce1O2 | 13.320 | 8 | −53.45050 | −0.009 | 0.0000 |
| VASP | r2scan+rvv10 | 600 | Ce1O2 | 13.320 | 29 | −53.45073 | −0.040 | 0.0000 |
| VASP | r2scan+rvv10 (spin) | 500 | Ce4C6O18 | 15.412 | 4 | −351.95057 |  | 0.2514 |
| VASP | r2scan+rvv10 (spin) | 600 | Ce4C6O18 | 14.989 | 4 | −352.14996 | 0.000 | 0.0052 |
| VASP | r2scan+rvv10 | 500 | Ce4C6O18 | 14.989 | 7 | −350.18294 |  | 0.0824 |
| VASP | r2scan+rvv10 (spin) | 500 | Ce4C6O18 | 14.989 | 7 | −352.03919 |  | 0.0385 |
| VASP | r2scan+rvv10 (spin) | 500 | Ce4C6O18 | 14.989 | 11 | −353.01156 |  | 0.0731 |
| VASP | r2scan+rvv10 (spin) | 500 | Ce4C6O18 | 14.986 | 8 | −352.95937 |  | 0.7877 |
| VASP | r2scan+rvv10 (spin) | 500 | Ce4C6O18 | 14.989 | 4 | −352.03625 |  | 0.0383 |
| VASP | r2scan+rvv10 (spin) | 500 | Ce4C6O18 | 14.986 | 8 | −352.89051 |  | 1.0057 |
| VASP | r2scan+rvv10 (spin) | 500 | Ce4C6O18 | 14.986 | 6 | −352.70921 |  | 0.4977 |
| VASP | r2scan+rvv10 (spin) | 500 | Ce4C6O18 | 14.986 | 6 | −352.75525 |  | 0.6285 |
| VASP | r2scan+rvv10 (spin) | 500 | Ce4C6O18 | 14.986 | 8 | −352.91059 |  | 0.7868 |
| VASP | r2scan+rvv10 (spin) | 500 | Ce4C6O18 | 14.986 | 8 | −352.92611 |  | 1.0053 |
| VASP | r2scan+rvv10 (spin) | 500 | Ce4C6O18 | 14.986 | 14 | −353.09254 |  | 0.5235 |
| VASP | r2scan+rvv10 (spin) | 500 | Ce4C6O18 | 14.986 | 14 | −353.09113 |  | 0.5985 |
| VASP | r2scan+rvv10 (spin) | 600 | Ce4C6O18 | 14.947 | 5 | −353.27004 | 0.098 | 0.0255 |
| VASP | r2scan+rvv10 (spin) | 500 | Ce4C6O18 | 14.947 | 8 | −353.01750 |  | 0.1427 |
| VASP | r2scan+rvv10 (spin) | 500 | Ce4C6O18 | 14.947 | 8 | −353.02278 |  | 0.1281 |
